# Excerpts of the DFT runs: TbPrHf2F14

Calculated with VASP (r²SCAN+rVV10).

The nominal charges in TbPrHf2F14 are Tb +3, Pr +3, Hf +4 and F -1.

VASP, the last line of OSZICAR for every state that had DFT:
polymorph S48, state S48, 36 atoms: 1 F= -.54316692E+03 E0= -.54316692E+03  d E =-.641608E-44
    E0 / atoms = -543.16692 / 36 = -15.08797 eV
polymorph S61, state S61, 36 atoms: 1 F= -.54315467E+03 E0= -.54315467E+03  d E =-.952195E-12
    E0 / atoms = -543.15467 / 36 = -15.08763 eV
polymorph S42, state S42, 36 atoms: 1 F= -.54315205E+03 E0= -.54315205E+03  d E =-.120780E-31
    E0 / atoms = -543.15205 / 36 = -15.08756 eV
polymorph S48, state S53, 36 atoms: 1 F= -.54310569E+03 E0= -.54310569E+03  d E =-.456141E-42
    E0 / atoms = -543.10569 / 36 = -15.08627 eV
polymorph S51, state S51, 36 atoms: 1 F= -.54303382E+03 E0= -.54303382E+03  d E =-.883227E-11
    E0 / atoms = -543.03382 / 36 = -15.08427 eV
polymorph F2, state S18, 36 atoms: 1 F= -.54293474E+03 E0= -.54293474E+03  d E =-.287563E-33
    E0 / atoms = -542.93474 / 36 = -15.08152 eV
polymorph F2, state S16, 36 atoms: 1 F= -.54290886E+03 E0= -.54290886E+03  d E =-.368921E-62
    E0 / atoms = -542.90886 / 36 = -15.08080 eV
polymorph S94, state S94, 36 atoms: 1 F= -.54284528E+03 E0= -.54284528E+03  d E =-.317891E-37
    E0 / atoms = -542.84528 / 36 = -15.07904 eV
polymorph S71, state S71, 36 atoms: 1 F= -.54282401E+03 E0= -.54282401E+03  d E =-.209766E-60
    E0 / atoms = -542.82401 / 36 = -15.07844 eV
polymorph F2, state F2-3, 36 atoms: 1 F= -.54279020E+03 E0= -.54279020E+03  d E =-.591755E-15
    E0 / atoms = -542.79020 / 36 = -15.07751 eV
polymorph F1, state F1-2, 36 atoms: 1 F= -.54264952E+03 E0= -.54264952E+03  d E =-.760239E-16
    E0 / atoms = -542.64952 / 36 = -15.07360 eV
polymorph F1, state F1-SQS, 36 atoms: 1 F= -.54264952E+03 E0= -.54264952E+03  d E =-.230346E-12
    E0 / atoms = -542.64952 / 36 = -15.07360 eV
polymorph F1, state F1-1, 36 atoms: 1 F= -.54262388E+03 E0= -.54262388E+03  d E =-.287436E-31
    E0 / atoms = -542.62388 / 36 = -15.07289 eV
polymorph S113, state S113, 36 atoms: 1 F= -.54258902E+03 E0= -.54258902E+03  d E =-.206482E-18
    E0 / atoms = -542.58902 / 36 = -15.07192 eV
polymorph F1, state S4, 36 atoms: 1 F= -.54258357E+03 E0= -.54258357E+03  d E =-.130004E-55
    E0 / atoms = -542.58357 / 36 = -15.07177 eV
polymorph S19, state S20, 36 atoms: 1 F= -.54237333E+03 E0= -.54237333E+03  d E =-.317589E-15
    E0 / atoms = -542.37333 / 36 = -15.06593 eV
polymorph S19, state S19, 54 atoms: 1 F= -.81353122E+03 E0= -.81353122E+03  d E =-.138113E-17
    E0 / atoms = -813.53122 / 54 = -15.06539 eV
polymorph S52, state S52, 54 atoms: 1 F= -.81348501E+03 E0= -.81348501E+03  d E =-.541232E-29
    E0 / atoms = -813.48501 / 54 = -15.06454 eV
polymorph S19, state S41, 18 atoms: 1 F= -.27115965E+03 E0= -.27115965E+03  d E =-.111603E-30
    E0 / atoms = -271.15965 / 18 = -15.06442 eV
polymorph S55, state S55, 54 atoms: 1 F= -.81347439E+03 E0= -.81347439E+03  d E =-.332631E-41
    E0 / atoms = -813.47439 / 54 = -15.06434 eV
polymorph S54, state S54, 36 atoms: 1 F= -.54226204E+03 E0= -.54226204E+03  d E =-.123765E-14
    E0 / atoms = -542.26204 / 36 = -15.06283 eV
polymorph S19, state S47, 36 atoms: 1 F= -.54224701E+03 E0= -.54224701E+03  d E =-.726213E-15
    E0 / atoms = -542.24701 / 36 = -15.06242 eV
polymorph S110, state S204, 36 atoms: 1 F= -.54210029E+03 E0= -.54210029E+03  d E =-.765225E-33
    E0 / atoms = -542.10029 / 36 = -15.05834 eV
polymorph S160, state S207, 18 atoms: 1 F= -.27104185E+03 E0= -.27104185E+03  d E =-.724015E-61
    E0 / atoms = -271.04185 / 18 = -15.05788 eV
The same for the competing phases that are in no reaction up to 1200 K:
F4Hf (a lone molecule), 5 atoms: 1 F= -.76598105E+02 E0= -.76598105E+02  d E =-.322630E-11
    E0 / atoms = -76.59811 / 5 = -15.31962 eV

VASP's OSZICAR for state S42:
       N       E                     dE             d eps       ncg     rms          rms(c)
DAV:   1    -0.543487042472E+03   -0.54349E+03   -0.10587E+01 10740   0.144E+01    0.809E+01
DAV:   2    -0.543170927006E+03    0.31612E+00   -0.12477E+00 12768   0.671E+00    0.527E+01
DAV:   3    -0.543176020246E+03   -0.50932E-02   -0.40071E-01 12633   0.262E+00    0.366E+00
DAV:   4    -0.543152472830E+03    0.23547E-01   -0.12903E-01 12885   0.215E+00    0.915E-01
DAV:   5    -0.543152112389E+03    0.36044E-03   -0.10025E-02 12912   0.555E-01    0.119E+00
DAV:   6    -0.543152061281E+03    0.51109E-04   -0.64768E-04 13776   0.163E-01    0.159E-01
DAV:   7    -0.543152048853E+03    0.12427E-04   -0.47417E-05  9285   0.421E-02    0.530E-02
DAV:   8    -0.543152046156E+03    0.26972E-05   -0.14164E-05  6468   0.304E-02
   1 F= -.54315205E+03 E0= -.54315205E+03  d E =-.120780E-31

VASP's OUTCAR for state S42, positions and forces, with the atoms in the order F F F F F F F F F F F F F F F F F F F F F F F F F F F F Pr Pr Tb Tb Hf Hf Hf Hf:
 POSITION                                       TOTAL-FORCE (eV/Angst)
 -----------------------------------------------------------------------------------
     -2.57837      0.29800     -5.20696         0.005627     -0.005863     -0.030796
     -9.78042      2.34515     -3.52578        -0.023300      0.005785      0.004723
     -9.01734     -1.48211     -0.93802        -0.008081      0.009434     -0.018690
     -6.71184      1.10786     -4.02178         0.000704      0.012662     -0.011216
     -4.97147      1.10786     -5.87405        -0.000704      0.012662      0.011216
     -7.54813     -1.29945     -3.28243        -0.024333      0.014261     -0.008967
     -4.10767      1.14188     -3.33996        -0.000402      0.004290     -0.002394
     -6.90839     -1.27732     -5.81426        -0.006332     -0.002136      0.007358
     -2.02079     -1.97857     -3.75968         0.027521     -0.001949      0.014844
     -9.66252      2.71992     -6.13614        -0.027521     -0.001949     -0.014844
     -9.84955      0.86068     -8.30209        -0.023145      0.010772      0.010251
     -1.83375     -3.83781     -1.59374         0.023145      0.010772     -0.010251
     -9.10494      0.29800     -4.68887        -0.005627     -0.005863      0.030796
     -1.90289     -2.35334     -6.37005         0.023300      0.005785     -0.004723
     -5.88456     -2.76901     -1.43608         0.037172      0.020360      0.000800
     -5.09149     -0.63319     -9.48360         0.010838      0.011906      0.011219
     -4.13518     -1.29945     -6.61339         0.024333      0.014261      0.008967
     -3.58285      0.97955     -8.16482        -0.014302     -0.034880      0.001067
     -8.10046      0.97955     -1.73101         0.014302     -0.034880     -0.001067
     -2.66596     -1.48211     -8.95780         0.008081      0.009434      0.018690
    -10.51474      3.29381     -9.12647        -0.011538     -0.019853      0.021753
     -1.16857     -1.40468     -0.76935         0.011538     -0.019853     -0.021753
     -7.75827     -0.66282     -8.64847         0.002765     -0.008339     -0.000619
     -3.92504     -0.66282     -1.24736        -0.002765     -0.008339      0.000619
     -4.77492     -1.27732     -4.08157         0.006332     -0.002136     -0.007358
     -7.57563      1.14188     -6.55587         0.000402      0.004290      0.002394
     -5.79875      1.92948     -8.45975        -0.037172      0.020360     -0.000800
     -6.59182     -0.63319     -0.41223        -0.010838      0.011906     -0.011219
     -1.62431     -0.15457     -7.34746        -0.005232     -0.011445     -0.020742
    -10.05900     -0.15457     -2.54837         0.005232     -0.011445      0.020742
     -5.73708     -0.11834     -2.45405        -0.031929     -0.007138      0.005234
     -5.94623     -0.11834     -7.44177         0.031929     -0.007138     -0.005234
     -8.18381      2.15132     -4.89882         0.005616      0.003673      0.005273
     -3.49949     -2.54717     -4.99700        -0.005616      0.003673     -0.005273
     -4.20154      2.21877     -9.78384         0.041032     -0.001539      0.001211
     -7.48177     -2.47972     -0.11199        -0.041032     -0.001539     -0.001211
 -----------------------------------------------------------------------------------
    total drift:                                0.000054     -0.003512     -0.000013
